# Charges and bonding: Fe5Pd4O2F14, polymorph S6

Calculated with VASP (r²SCAN+rVV10 and r²SCAN).

The nominal charges in Fe5Pd4O2F14 are Fe +2, Pd +2, O -2 and F -1.

Charges and bonding of Fe5Pd4O2F14 in polymorph S6
Structure: S6 (P-1), 50 atoms
Spins: parallel, as relaxed; U − J: none
Method: Bader basins of the density in r²SCAN with rVV10, by critic2

Bader charges (e) and basin volumes (Å³), as each element's mean (± is the change with lighter settings, and at least 0.01)
Fe: +2.01 ± 0.01, nominal charge +2, volume 8.1, sites from +1.92 to +2.08
Pd: +0.45 ± 0.01, nominal charge +2, volume 17.2, sites from +0.42 to +0.53
O: -0.95 ± 0.01, nominal charge -2, volume 11.7
F: -0.71 ± 0.01, nominal charge -1, volume 14.6, sites from -0.73 to -0.66
Nominal charges are assumed with the formula, for every polymorph alike, and need not be this structure's oxidation states

Hirshfeld charges (e), as each element's mean
Fe +0.55, Pd +0.23, O -0.32, F -0.21

Least density on the line between neighbours (e/Å³), as a mean, with their mean distance and the ELF there
Fe–O: 0.75 at 1.90 Å, ELF 0.23
Pd–O: 0.73 at 2.02 Å, ELF 0.19
Pd–F: 0.66 at 1.99 Å, ELF 0.15
Fe–F: 0.58 at 1.95 Å, ELF 0.16
Pd–Pd: 0.31 at 2.71 Å, ELF 0.17

Range of the smooth density's electrostatic energy at the nuclei, among each element's sites (eV; not core levels: no exchange, correlation or one-centre terms)
Fe 0.48, Pd 0.50, O 0.01, F 0.29

Moments of 0.1 μB or more, in spheres (radii O 0.86 Å, F 0.85 Å, Fe 0.85 Å, Pd 0.90 Å; the spin outside is missed, so projected moments can be larger)
Fe +3.78, +3.78, +3.77, +3.77, +3.95, +3.96, +3.95, +3.95, +3.96, +3.95; Pd -0.11, -0.11; O +0.11, +0.11, +0.11, +0.11; F +0.18, +0.18, +0.18, +0.17, +0.18, +0.17, +0.18, +0.18, +0.17, +0.17, +0.18, +0.17, +0.18, +0.18, +0.18, +0.18, +0.18, +0.17, +0.18, +0.18, +0.17, +0.17, +0.17, +0.17

Wall time and hardware
r²SCAN+rVV10, self-consistent (for the charges), in VASP at 600 eV, 50 atoms of S6 (P-1), 50 k-points, 328 bands: 23152 s on 16 CPU cores (AMD EPYC)
r²SCAN+rVV10, ELF of converged orbitals (for the charges), in VASP at 600 eV, 50 atoms of S6 (P-1), 50 k-points, 328 bands: 125 s on 16 CPU cores (AMD EPYC)
r²SCAN, self-consistent (for the charges' error bars), in VASP at 500 eV, 50 atoms of S6 (P-1), 13 k-points, 328 bands: 4222 s on 16 CPU cores (AMD EPYC)
Bader basins in critic2, 50 atoms of S6 (P-1), grid 90×96×450: 13.4 s with 16 CPU threads (AMD EPYC)
Hirshfeld charges in critic2, 50 atoms of S6 (P-1), grid 90×96×450: 27.8 s with 16 CPU threads (AMD EPYC)
